# A molecule's splitting by DFT for F1-1: CsAlSnAs2

Its self-consistent runs, the preliminary ones and those for corrections included. Energies and band edges depend on the cutoff and k-points, and different programs and functionals share no zero. A gap that is reported also takes in k-points off these meshes
| Program | Functional | Cutoff (eV) | Cell | Å³/atom | k-points | Energy (eV) | Band edges on its mesh (eV) | Pressure (GPa) | Largest force (eV/Å) |
| --- | --- | --- | --- | --- | --- | --- | --- | --- | --- |
| Our DFT code | r2scan | 500 | Cs4Al4Sn4As8 | 30.432 | 9 | −87987.44535 | 6.9485 7.9810 | 0.595 | 0.0305 |
| Our DFT code | r2scan | 500 | Cs4Al4Sn4As8 | 31.094 | 9 | −87987.47953 | 6.7238 7.7770 | 0.004 | 0.0078 |
| Our DFT code | r2scan | 500 | Cs4Al4Sn4As8 | 31.094 | 20 | −87987.49918 | 6.7226 7.7759 | −0.000 | 0.0072 |
| Our DFT code | r2scan | 500 | Cs8Al8As16Sn8 | 84.361 | 2 | −175967.81511 | 0.3955 1.6149 | −0.193 | 0.0148 |
| Our DFT code | r2scan | 500 | O1H2 | 650.000 | 1 | −600.36901 | −7.5538 −0.3217 | 0.000 | 0.0192 |
| Our DFT code | r2scan | 500 | Cs8Al8As16Sn8O1H2 | 78.475 | 2 | −176568.64242 | 0.4900 1.8297 | −0.153 | 0.1997 |
| Our DFT code | r2scan | 500 | Cs8Al8As16Sn8O1H2 | 78.475 | 2 | −176568.38901 | 0.5430 1.8205 | −0.238 | 0.7329 |
| Our DFT code | r2scan | 500 | Cs8Al8As16Sn8O1H2 | 78.475 | 2 | −176568.34981 | 0.5860 1.8623 | −0.235 | 0.7063 |
| Our DFT code | r2scan | 500 | Cs8Al8As16Sn8O1H2 | 78.475 | 2 | −176568.13990 | 0.2755 1.4092 | −0.167 | 0.1583 |
| Our DFT code | r2scan | 500 | Cs8Al8As16Sn8O1H2 | 78.475 | 2 | −176568.10935 | 0.4355 1.7819 | −0.122 | 0.2111 |
| Our DFT code | r2scan | 500 | Cs8Al8As16Sn8O1H2 | 78.475 | 2 | −176568.64532 | 0.4882 1.8231 | −0.172 | 0.2318 |
| Our DFT code | r2scan | 500 | Cs8Al8As16Sn8O1H2 | 78.475 | 2 | −176568.65120 | 0.4935 1.8346 | −0.162 | 0.2027 |
| Our DFT code | r2scan | 500 | Cs8Al8As16Sn8O1H2 | 78.475 | 2 | −176568.65172 | 0.4922 1.8321 | −0.157 | 0.2012 |
| Our DFT code | r2scan | 500 | Cs8Al8As16Sn8O1H2 | 78.475 | 2 | −176568.70066 | 0.4662 1.7962 | −0.144 | 0.5855 |
| Our DFT code | r2scan | 500 | Cs8Al8As16Sn8O1H2 | 78.475 | 2 | −176568.29881 | 0.4344 1.6681 | −0.203 | 0.2405 |
| Our DFT code | r2scan | 500 | Cs8Al8As16Sn8O1H2 | 78.475 | 2 | −176568.34495 | 0.4366 1.6809 | −0.212 | 0.1569 |
| Our DFT code | r2scan | 500 | Cs8Al8As16Sn8O1H2 | 78.475 | 2 | −176568.39421 | 0.4895 1.7569 | −0.230 | 0.1961 |
| Our DFT code | r2scan | 500 | Cs8Al8As16Sn8O1H2 | 78.475 | 2 | −176568.52207 | 0.5454 1.8529 | −0.260 | 0.2555 |
| Our DFT code | r2scan | 500 | Cs8Al8As16Sn8O1H2 | 78.475 | 2 | −176568.60752 | 0.5935 1.9119 | −0.266 | 0.3144 |
| Our DFT code | r2scan | 500 | Cs8Al8As16Sn8O1H2 | 78.475 | 2 | −176568.75486 | 0.5967 1.9302 | −0.255 | 0.3440 |
| Our DFT code | r2scan | 500 | Cs8Al8As16Sn8O1H2 | 78.475 | 2 | −176568.88829 | 0.6027 1.9302 | −0.260 | 0.3252 |
| Our DFT code | r2scan | 500 | Cs8Al8As16Sn8O1H2 | 78.475 | 2 | −176568.99300 | 0.5853 1.9261 | −0.200 | 0.1750 |
| Our DFT code | r2scan | 500 | Cs8Al8As16Sn8O1H2 | 78.475 | 2 | −176568.98584 | 0.5667 1.9205 | −0.158 | 0.1928 |
| Our DFT code | r2scan | 500 | Cs8Al8As16Sn8O1H2 | 78.475 | 2 | −176568.99226 | 0.5649 1.9166 | −0.181 | 0.1272 |
| Our DFT code | r2scan | 500 | Cs8Al8As16Sn8O1H2 | 78.475 | 2 | −176568.99762 | 0.5791 1.9239 | −0.172 | 0.1365 |
| Our DFT code | r2scan | 500 | Cs8Al8As16Sn8O1H2 | 78.475 | 2 | −176568.99551 | 0.5881 1.9249 | −0.179 | 0.1361 |
| Our DFT code | r2scan | 500 | Cs8Al8As16Sn8O1H2 | 78.475 | 2 | −176569.07384 | 0.5142 1.8607 | −0.196 | 0.2595 |
| Our DFT code | r2scan | 500 | Cs8Al8As16Sn8O1H2 | 78.475 | 2 | −176568.83912 | 0.4871 1.6903 | −0.175 | 0.1245 |
| Our DFT code | r2scan | 500 | Cs8Al8As16Sn8O1H2 | 78.475 | 2 | −176568.88286 | 0.4602 1.6711 | −0.181 | 0.0922 |
| Our DFT code | r2scan | 500 | Cs8Al8As16Sn8O1H2 | 78.475 | 2 | −176568.90158 | 0.3451 1.5792 | −0.175 | 0.1701 |
| Our DFT code | r2scan | 500 | Cs8Al8As16Sn8O1H2 | 78.475 | 2 | −176569.08417 | 0.5106 1.8519 | −0.202 | 0.2685 |
| Our DFT code | r2scan | 500 | Cs8Al8As16Sn8O1H2 | 78.475 | 2 | −176569.00951 | 0.5682 1.9083 | −0.178 | 0.1435 |
| Our DFT code | r2scan | 500 | Cs8Al8As16Sn8O1H2 | 78.475 | 2 | −176569.54411 | 0.4190 1.7349 | −0.161 | 0.2634 |
| Our DFT code | r2scan | 500 | Cs8Al8As16Sn8O1H2 | 78.475 | 6 | −176568.98256 | 0.4812 1.7714 | −0.174 | 0.2055 |
| Our DFT code | r2scan | 500 | Cs8Al8As16Sn8 | 84.361 | 6 | −175968.16508 | 0.3838 1.6107 | −0.210 | 0.0426 |
| Our DFT code | r2scan | 500 | Cs8Al8As16Sn8O1H2 | 78.475 | 6 | −176569.42995 | 0.4997 1.7919 | −0.219 | 0.2745 |
| Our DFT code | r2scan | 500 | Cs8Al8As16Sn8O1H2 | 78.475 | 6 | −176569.88262 | 0.4077 1.6846 | −0.179 | 0.2670 |

Further known sources of error: the slab's atoms that were held still.
